# Thermoelectric transport: KY6AgAuBr21, polymorph F1

The nominal charges in KY6AgAuBr21 are K +1, Y +3, Ag +1, Au +1 and Br -1.

Seebeck coefficient from the bands alone at 300 K, by net doping, for F1-1 with a gap of 5.56 eV, in μV/K (VASP, r²SCAN without spin–orbit coupling; BoltzTraP2; ± is the largest change with a tenth of the k-points left out)
| State | Carriers | 10¹⁸ per cm³ | 10¹⁹ | 10²⁰ | 10¹⁹, with the rate following the density of states |
| --- | --- | --- | --- | --- | --- |
| F1-1 | electrons (too heavy for band transport) | −580 | −382 ± 2 | −187 | −340 |

Flat bands
The holes of F1-1 have a mass over 30, so a band's Seebeck coefficient doesn't apply to them.

No power factor or zT
Neither is given for holes and electrons, since their scattering wasn't calculated.
